# Ordering by a cluster expansion and Monte Carlo: Cs15Na3Nb2V2AsPO24

DFT here is VASP in r²SCAN+rVV10.

## The cells

The lattice of Cs15Na3Nb2V2AsPO24 (F3), in its primitive cell (Å, degrees and fractional coordinates), with the shared sites' fillings P 0.167, V 0.333, As 0.167, Nb 0.333
P1; a 8.847, b 10.622, c 12.416, α 75.9, β 89.9, γ 65.4
O 0.581 0.407 0.698
O 0.749 0.002 0.797
O 0.031 0.819 0.945
O 0.605 0.017 0.378
O 0.426 0.708 0.630
O 0.071 0.385 0.652
O 0.734 0.781 0.969
O 0.591 0.564 0.848
O 0.155 0.083 0.075
O 0.533 0.594 0.129
O 0.702 0.403 0.338
O 0.289 0.559 0.782
O 0.995 0.389 0.032
O 0.756 0.017 0.018
O 0.359 0.462 0.278
O 0.345 0.230 0.096
O 0.861 0.772 0.342
O 0.300 0.221 0.525
O 0.236 0.086 0.735
O 0.123 0.217 0.252
O 0.933 0.989 0.382
O 0.438 0.677 0.330
O 0.991 0.204 0.553
O 0.849 0.813 0.554
Na 0.720 0.567 1.000
Na 0.361 0.236 0.341
Na 0.943 0.202 0.378
P/V/As/Nb 0.473 0.560 0.740
P/V/As/Nb 0.818 0.903 0.932
P/V/As/Nb 0.507 0.533 0.269
P/V/As/Nb 0.149 0.225 0.614
P/V/As/Nb 0.153 0.229 0.113
P/V/As/Nb 0.811 0.898 0.416
Cs 0.897 0.224 0.854
Cs 0.558 0.901 0.676
Cs 0.342 0.864 0.938
Cs 0.954 0.579 0.792
Cs 0.737 0.558 0.513
Cs 0.557 0.903 0.172
Cs 0.281 0.528 0.020
Cs 0.943 0.533 0.232
Cs 0.702 0.211 0.161
Cs 0.414 0.229 0.845
Cs 0.215 0.566 0.508
Cs 0.647 0.215 0.553
Cs 0.308 0.926 0.420
Cs 0.086 0.846 0.187
Cs 0.066 0.894 0.683

The last line of VASP's OSZICAR on the fine mesh, in eV for the primitive cell
O2, 48 atoms: 1 F= -.76070592E+03 E0= -.76070592E+03  d E =-.416117E-11
O3, 48 atoms: 1 F= -.76070354E+03 E0= -.76070354E+03  d E =-.657840E-54
O4, 48 atoms: 1 F= -.76069331E+03 E0= -.76069331E+03  d E =-.399926E-40
F3-5, 48 atoms: 1 F= -.76068393E+03 E0= -.76068393E+03  d E =-.908626E-50
O6, 48 atoms: 1 F= -.76067092E+03 E0= -.76067092E+03  d E =-.191311E-40
O7, 48 atoms: 1 F= -.76064734E+03 E0= -.76064734E+03  d E =-.668361E-37
O8, 48 atoms: 1 F= -.76064176E+03 E0= -.76064176E+03  d E =-.690558E-36
O9, 48 atoms: 1 F= -.76063907E+03 E0= -.76063907E+03  d E =-.797827E-50
O10, 48 atoms: 1 F= -.76063803E+03 E0= -.76063803E+03  d E =-.206568E-12
O12, 48 atoms: 1 F= -.76062802E+03 E0= -.76062802E+03  d E =-.689895E-13
O13, 48 atoms: 1 F= -.76062305E+03 E0= -.76062305E+03  d E =-.164810E-11
O14, 48 atoms: 1 F= -.76061911E+03 E0= -.76061911E+03  d E =-.684807E-50
O15, 48 atoms: 1 F= -.76059520E+03 E0= -.76059520E+03  d E =-.300138E-26
O16, 48 atoms: 1 F= -.76054843E+03 E0= -.76054843E+03  d E =-.314475E-12

Orderings in DFT, in meV per atom from the lowest. Those without an earlier name are named O with their rank
| Ordering | Atoms | Space group | Volume (Å³/atom) | Gap in r²SCAN+rVV10 (eV) | DFT | Predicted with it left out |
| --- | --- | --- | --- | --- | --- | --- |
| F3-1 | 48 | P1 | 21.29 | 4.108 | 0.00 | 0.19 |
| O2 | 48 | P1 | 21.29 | 4.261 | 0.38 | 0.97 |
| O3 | 48 | P1 | 21.31 | 4.200 | 0.43 | 0.60 |
| O4 | 48 | P1 | 21.28 | 4.122 | 0.65 | 0.74 |
| F3-5 | 48 | P1 | 21.29 | 4.093 | 0.84 | 1.11 |
| O6 | 48 | P1 | 21.28 | 4.133 | 1.11 | 0.93 |
| O7 | 48 | P1 | 21.28 | 4.119 | 1.60 | 1.70 |
| O8 | 48 | P1 | 21.30 | 4.240 | 1.72 | 2.02 |
| O9 | 48 | P1 | 21.25 | 4.139 | 1.78 | 1.15 |
| O10 | 48 | P1 | 21.32 | 4.366 | 1.80 | 1.20 |
| F3-36 | 48 | P1 | 21.20 | 4.079 | 1.88 | 2.76 |
| O12 | 48 | P1 | 21.28 | 4.185 | 2.01 | 1.90 |
| O13 | 48 | P1 | 21.23 | 4.138 | 2.11 | 3.11 |
| O14 | 48 | P1 | 21.31 | 4.121 | 2.19 | 2.12 |
| O15 | 48 | P1 | 21.31 | 4.032 | 2.69 | 2.16 |
| O16 | 48 | P1 | 21.26 | 4.358 | 3.66 | 2.37 |

## The lowest new orderings as DFT relaxed them

## Every temperature

Canonical Monte Carlo (mchammer), cooling 16 boxes of 6×6×6 cells with 1296 shared sites, for about 60 kept sweeps at each temperature. Energies are from the lowest ordering in DFT, and ± is the standard error over the boxes. Vibrations are left out. The random limit has 3.42 meV per atom (± 0.59 over refits, in its height over the lowest ordering's fitted energy), and an entropy of 0.1662 k per atom, from which the rest is integrated. Its error grows on cooling, and can take it below zero
| T (K) | Energy (meV/atom) | Heat capacity (k per shared site) | Entropy (k/atom) | Free energy (meV/atom) |
| --- | --- | --- | --- | --- |
| 40000 | 3.42 ± 0.00 | 0.000 ± 0.000 | 0.1662 | −569.49 |
| 16000 | 3.41 ± 0.00 | 0.000 ± 0.000 | 0.1662 | −225.75 |
| 9000 | 3.39 ± 0.00 | 0.000 ± 0.000 | 0.1662 | −125.49 |
| 6000 | 3.37 ± 0.00 | 0.001 ± 0.000 | 0.1662 | −82.54 |
| 4000 | 3.34 ± 0.00 | 0.002 ± 0.000 | 0.1661 | −53.90 |
| 3000 | 3.31 ± 0.00 | 0.004 ± 0.000 | 0.1660 | −39.60 |
| 2400 | 3.29 ± 0.00 | 0.006 ± 0.000 | 0.1659 | −31.02 |
| 2000 | 3.25 ± 0.00 | 0.009 ± 0.000 | 0.1657 | −25.30 |
| 1700 | 3.22 ± 0.00 | 0.013 ± 0.001 | 0.1654 | −21.02 |
| 1450 | 3.17 ± 0.00 | 0.017 ± 0.001 | 0.1651 | −17.46 |
| 1200 | 3.11 ± 0.00 | 0.029 ± 0.001 | 0.1646 | −13.91 |
| 1050 | 3.05 ± 0.00 | 0.038 ± 0.002 | 0.1640 | −11.79 |
| 900 | 2.98 ± 0.00 | 0.054 ± 0.003 | 0.1631 | −9.67 |
| 780 | 2.89 ± 0.00 | 0.081 ± 0.004 | 0.1618 | −7.99 |
| 680 | 2.79 ± 0.00 | 0.106 ± 0.007 | 0.1603 | −6.60 |
| 600 | 2.67 ± 0.00 | 0.139 ± 0.007 | 0.1581 | −5.50 |
| 520 | 2.52 ± 0.00 | 0.209 ± 0.012 | 0.1549 | −4.42 |
| 450 | 2.32 ± 0.01 | 0.281 ± 0.018 | 0.1502 | −3.50 |
| 390 | 2.11 ± 0.00 | 0.336 ± 0.020 | 0.1442 | −2.74 |
| 340 | 1.88 ± 0.00 | 0.427 ± 0.031 | 0.1369 | −2.13 |
| 300 | 1.66 ± 0.00 | 0.528 ± 0.037 | 0.1291 | −1.67 |
| 260 | 1.43 ± 0.00 | 0.511 ± 0.014 | 0.1194 | −1.25 |
| 225 | 1.21 ± 0.00 | 0.605 ± 0.023 | 0.1086 | −0.90 |
| 216 | 1.15 ± 0.00 | 0.590 ± 0.030 | 0.1057 | −0.82 |
| 207 | 1.09 ± 0.00 | 0.624 ± 0.025 | 0.1025 | −0.74 |
| 195 | 1.01 ± 0.00 | 0.583 ± 0.029 | 0.0975 | −0.63 |
| 190 | 0.97 ± 0.00 | 0.594 ± 0.025 | 0.0956 | −0.59 |
| 181 | 0.91 ± 0.00 | 0.603 ± 0.022 | 0.0917 | −0.52 |
| 170 | 0.84 ± 0.00 | 0.618 ± 0.031 | 0.0872 | −0.43 |
| 164 | 0.80 ± 0.00 | 0.587 ± 0.028 | 0.0840 | −0.39 |
| 155 | 0.74 ± 0.00 | 0.609 ± 0.029 | 0.0797 | −0.33 |
| 145 | 0.68 ± 0.00 | 0.635 ± 0.044 | 0.0750 | −0.26 |
| 138 | 0.63 ± 0.00 | 0.516 ± 0.033 | 0.0709 | −0.22 |
| 125 | 0.54 ± 0.00 | 0.523 ± 0.042 | 0.0635 | −0.14 |
| 105 | 0.43 ± 0.00 | 0.415 ± 0.042 | 0.0516 | −0.04 |
| 90 | 0.35 ± 0.00 | 0.302 ± 0.051 | 0.0428 | 0.02 |
| 75 | 0.28 ± 0.00 | 0.338 ± 0.041 | 0.0329 | 0.07 |
| 62 | 0.23 ± 0.00 | 0.274 ± 0.027 | 0.0231 | 0.10 |
| 50 | 0.19 ± 0.00 | 0.160 ± 0.024 | 0.0144 | 0.12 |
| 40 | 0.16 ± 0.00 | 0.141 ± 0.029 | 0.0083 | 0.13 |

Order of P/V/As/Nb in those boxes. α is the Warren–Cowley parameter of a shell, with its number of neighbours: negative where unlike neighbours are commoner than by chance. The strongest wave's share of the occupations' variance, and the correlation beyond a quarter of the box along each axis (a root mean square), are near 0 without long-range order. Both leave out the order that comes from each element's preference for kinds of site, which the next table has, so they are also 0 in a crystal that is fully ordered in that way
| T (K) | α at 6.22 Å (11.7) | α at 6.67 Å (0.333) | α at 8.28 Å (0.667) | α at 8.46 Å (0.667) | α at 8.69 Å (0.333) | Strongest wave | Far along a | Far along b | Far along c |
| --- | --- | --- | --- | --- | --- | --- | --- | --- | --- |
| 40000 | −0.001 | −0.002 | −0.001 | −0.003 | 0.000 | 0.016 | 0.02 | 0.02 | 0.02 |
| 16000 | −0.002 | −0.001 | 0.000 | 0.003 | 0.003 | 0.016 | 0.02 | 0.02 | 0.02 |
| 9000 | −0.001 | −0.002 | 0.001 | −0.003 | −0.002 | 0.016 | 0.02 | 0.02 | 0.02 |
| 6000 | 0.000 | −0.003 | 0.001 | 0.000 | 0.001 | 0.016 | 0.02 | 0.02 | 0.02 |
| 4000 | −0.001 | −0.005 | −0.001 | −0.005 | −0.008 | 0.016 | 0.02 | 0.02 | 0.02 |
| 3000 | −0.001 | 0.004 | 0.006 | −0.001 | −0.005 | 0.016 | 0.02 | 0.02 | 0.02 |
| 2400 | −0.001 | −0.009 | 0.006 | 0.002 | −0.005 | 0.016 | 0.02 | 0.02 | 0.02 |
| 2000 | −0.001 | −0.008 | 0.010 | −0.005 | −0.012 | 0.016 | 0.02 | 0.02 | 0.02 |
| 1700 | −0.001 | −0.014 | 0.011 | −0.005 | −0.009 | 0.016 | 0.02 | 0.02 | 0.02 |
| 1450 | −0.002 | −0.011 | 0.011 | −0.004 | −0.007 | 0.016 | 0.02 | 0.02 | 0.02 |
| 1200 | −0.003 | −0.016 | 0.016 | −0.009 | −0.010 | 0.016 | 0.02 | 0.02 | 0.02 |
| 1050 | −0.004 | −0.023 | 0.022 | −0.011 | −0.017 | 0.016 | 0.02 | 0.02 | 0.02 |
| 900 | −0.004 | −0.033 | 0.027 | −0.010 | −0.022 | 0.016 | 0.02 | 0.02 | 0.02 |
| 780 | −0.005 | −0.037 | 0.033 | −0.020 | −0.032 | 0.016 | 0.02 | 0.02 | 0.02 |
| 680 | −0.006 | −0.049 | 0.048 | −0.022 | −0.044 | 0.016 | 0.02 | 0.02 | 0.02 |
| 600 | −0.009 | −0.061 | 0.054 | −0.029 | −0.053 | 0.016 | 0.02 | 0.02 | 0.02 |
| 520 | −0.013 | −0.082 | 0.075 | −0.044 | −0.077 | 0.016 | 0.02 | 0.02 | 0.02 |
| 450 | −0.017 | −0.121 | 0.095 | −0.055 | −0.109 | 0.015 | 0.02 | 0.02 | 0.02 |
| 390 | −0.023 | −0.151 | 0.127 | −0.071 | −0.143 | 0.015 | 0.02 | 0.02 | 0.02 |
| 340 | −0.030 | −0.200 | 0.164 | −0.091 | −0.191 | 0.015 | 0.02 | 0.02 | 0.02 |
| 300 | −0.038 | −0.238 | 0.203 | −0.104 | −0.227 | 0.014 | 0.02 | 0.02 | 0.02 |
| 260 | −0.049 | −0.278 | 0.248 | −0.117 | −0.273 | 0.014 | 0.02 | 0.02 | 0.02 |
| 225 | −0.063 | −0.312 | 0.304 | −0.130 | −0.314 | 0.013 | 0.02 | 0.02 | 0.02 |
| 216 | −0.067 | −0.322 | 0.320 | −0.134 | −0.322 | 0.013 | 0.02 | 0.02 | 0.02 |
| 207 | −0.071 | −0.330 | 0.334 | −0.137 | −0.330 | 0.012 | 0.02 | 0.02 | 0.02 |
| 195 | −0.079 | −0.340 | 0.358 | −0.141 | −0.342 | 0.012 | 0.01 | 0.02 | 0.02 |
| 190 | −0.082 | −0.343 | 0.371 | −0.142 | −0.345 | 0.012 | 0.02 | 0.01 | 0.01 |
| 181 | −0.087 | −0.351 | 0.392 | −0.146 | −0.351 | 0.011 | 0.01 | 0.01 | 0.01 |
| 170 | −0.094 | −0.358 | 0.415 | −0.150 | −0.360 | 0.011 | 0.01 | 0.01 | 0.01 |
| 164 | −0.099 | −0.361 | 0.433 | −0.155 | −0.363 | 0.011 | 0.01 | 0.01 | 0.01 |
| 155 | −0.106 | −0.366 | 0.457 | −0.160 | −0.368 | 0.010 | 0.01 | 0.01 | 0.01 |
| 145 | −0.114 | −0.370 | 0.485 | −0.166 | −0.372 | 0.010 | 0.01 | 0.01 | 0.01 |
| 138 | −0.120 | −0.374 | 0.508 | −0.173 | −0.375 | 0.009 | 0.01 | 0.01 | 0.01 |
| 125 | −0.132 | −0.378 | 0.555 | −0.189 | −0.379 | 0.008 | 0.01 | 0.01 | 0.01 |
| 105 | −0.152 | −0.382 | 0.635 | −0.221 | −0.383 | 0.007 | 0.01 | 0.01 | 0.01 |
| 90 | −0.166 | −0.384 | 0.706 | −0.251 | −0.384 | 0.006 | 0.01 | 0.01 | 0.01 |
| 75 | −0.183 | −0.384 | 0.788 | −0.288 | −0.384 | 0.005 | 0.01 | 0.01 | 0.01 |
| 62 | −0.198 | −0.384 | 0.866 | −0.322 | −0.384 | 0.003 | 0.00 | 0.00 | 0.00 |
| 50 | −0.210 | −0.384 | 0.923 | −0.348 | −0.385 | 0.002 | 0.00 | 0.00 | 0.00 |
| 40 | −0.217 | −0.385 | 0.958 | −0.366 | −0.385 | 0.001 | 0.00 | 0.00 | 0.00 |

The three sizes side by side, as 4×4×2 / 6×4×4 / 6×6×6 cells, with about 999 / 223 / 60 kept sweeps at each temperature. A larger box whose energy stays above a smaller one's may have fallen out of equilibrium, and its entropy is then too high
| T (K) | Energy (meV/atom) | Heat capacity (k per shared site) | Strongest wave of P/V/As/Nb |
| --- | --- | --- | --- |
| 40000 | 3.42 / 3.42 / 3.42 | 0.00 / 0.00 / 0.00 | 0.09 / 0.03 / 0.02 |
| 16000 | 3.41 / 3.41 / 3.41 | 0.00 / 0.00 / 0.00 | 0.09 / 0.03 / 0.02 |
| 9000 | 3.39 / 3.40 / 3.39 | 0.00 / 0.00 / 0.00 | 0.09 / 0.03 / 0.02 |
| 6000 | 3.38 / 3.37 / 3.37 | 0.00 / 0.00 / 0.00 | 0.09 / 0.03 / 0.02 |
| 4000 | 3.34 / 3.34 / 3.34 | 0.00 / 0.00 / 0.00 | 0.09 / 0.03 / 0.02 |
| 3000 | 3.31 / 3.31 / 3.31 | 0.00 / 0.00 / 0.00 | 0.09 / 0.03 / 0.02 |
| 2400 | 3.28 / 3.28 / 3.29 | 0.01 / 0.01 / 0.01 | 0.09 / 0.03 / 0.02 |
| 2000 | 3.26 / 3.25 / 3.25 | 0.01 / 0.01 / 0.01 | 0.09 / 0.03 / 0.02 |
| 1700 | 3.21 / 3.21 / 3.22 | 0.01 / 0.01 / 0.01 | 0.09 / 0.03 / 0.02 |
| 1450 | 3.17 / 3.17 / 3.17 | 0.02 / 0.02 / 0.02 | 0.09 / 0.03 / 0.02 |
| 1200 | 3.11 / 3.11 / 3.11 | 0.03 / 0.03 / 0.03 | 0.09 / 0.03 / 0.02 |
| 1050 | 3.05 / 3.05 / 3.05 | 0.04 / 0.04 / 0.04 | 0.09 / 0.03 / 0.02 |
| 900 | 2.98 / 2.98 / 2.98 | 0.06 / 0.06 / 0.05 | 0.09 / 0.03 / 0.02 |
| 780 | 2.88 / 2.89 / 2.89 | 0.08 / 0.08 / 0.08 | 0.09 / 0.03 / 0.02 |
| 680 | 2.78 / 2.79 / 2.79 | 0.12 / 0.11 / 0.11 | 0.09 / 0.03 / 0.02 |
| 600 | 2.67 / 2.67 / 2.67 | 0.15 / 0.15 / 0.14 | 0.09 / 0.03 / 0.02 |
| 520 | 2.51 / 2.51 / 2.52 | 0.21 / 0.21 / 0.21 | 0.09 / 0.03 / 0.02 |
| 450 | 2.31 / 2.32 / 2.32 | 0.30 / 0.29 / 0.28 | 0.09 / 0.03 / 0.02 |
| 390 | 2.09 / 2.11 / 2.11 | 0.39 / 0.40 / 0.34 | 0.08 / 0.03 / 0.02 |
| 340 | 1.87 / 1.89 / 1.88 | 0.47 / 0.45 / 0.43 | 0.08 / 0.03 / 0.01 |
| 300 | 1.66 / 1.66 / 1.66 | 0.52 / 0.50 / 0.53 | 0.08 / 0.03 / 0.01 |
| 260 | 1.42 / 1.43 / 1.43 | 0.58 / 0.57 / 0.51 | 0.07 / 0.03 / 0.01 |
| 225 | 1.19 / 1.21 / 1.21 | 0.61 / 0.58 / 0.61 | 0.07 / 0.03 / 0.01 |
| 216 | 1.13 / 1.15 / 1.15 | 0.60 / 0.63 / 0.59 | 0.07 / 0.03 / 0.01 |
| 207 | 1.08 / 1.08 / 1.09 | 0.62 / 0.62 / 0.62 | 0.06 / 0.03 / 0.01 |
| 195 | 0.99 / 1.01 / 1.01 | 0.62 / 0.62 / 0.58 | 0.06 / 0.02 / 0.01 |
| 190 | 0.96 / 0.97 / 0.97 | 0.60 / 0.59 / 0.59 | 0.06 / 0.02 / 0.01 |
| 181 | 0.90 / 0.91 / 0.91 | 0.64 / 0.62 / 0.60 | 0.06 / 0.02 / 0.01 |
| 170 | 0.82 / 0.84 / 0.84 | 0.62 / 0.64 / 0.62 | 0.06 / 0.02 / 0.01 |
| 164 | 0.78 / 0.80 / 0.80 | 0.62 / 0.64 / 0.59 | 0.05 / 0.02 / 0.01 |
| 155 | 0.72 / 0.74 / 0.74 | 0.61 / 0.58 / 0.61 | 0.05 / 0.02 / 0.01 |
| 145 | 0.66 / 0.67 / 0.68 | 0.58 / 0.59 / 0.64 | 0.05 / 0.02 / 0.01 |
| 138 | 0.61 / 0.63 / 0.63 | 0.61 / 0.59 / 0.52 | 0.05 / 0.02 / 0.01 |
| 125 | 0.53 / 0.54 / 0.54 | 0.59 / 0.53 / 0.52 | 0.04 / 0.02 / 0.01 |
| 105 | 0.41 / 0.43 / 0.43 | 0.53 / 0.46 / 0.42 | 0.03 / 0.01 / 0.01 |
| 90 | 0.33 / 0.34 / 0.35 | 0.48 / 0.36 / 0.30 | 0.03 / 0.01 / 0.01 |
| 75 | 0.26 / 0.27 / 0.28 | 0.36 / 0.34 / 0.34 | 0.02 / 0.01 / 0.00 |
| 62 | 0.21 / 0.22 / 0.23 | 0.34 / 0.28 / 0.27 | 0.01 / 0.01 / 0.00 |
| 50 | 0.17 / 0.18 / 0.19 | 0.28 / 0.21 / 0.16 | 0.00 / 0.00 / 0.00 |
| 40 | 0.14 / 0.15 / 0.16 | 0.20 / 0.12 / 0.14 | 0.00 / 0.00 / 0.00 |
